# Local structure and the atoms' vibrations: ZnFeNiI6, polymorph F2

The nominal charges in ZnFeNiI6 are Zn +2, Fe +2, Ni +2 and I -1.

Local structure and the atoms' vibrations of polymorph F2: near contacts, from the learned potential's harmonic phonons
Polymorph F2 is an ensemble of orderings, and the values are those of ordering F2-18 (P1, 36 atoms) alone. It stands for 80% of the weight at 300 K, which is its own and that of any other orderings that weren't calculated and are assigned to it. It is periodic, so disorder among the sites isn't included.
| Pair | Contacts in the primitive cell | Mean length (Å) | Static variance (Å²) | Thermal σ² at 20 K (Å²) | At 300 K | Range of lengths (Å) | Range of σ² at 300 K |
| --- | --- | --- | --- | --- | --- | --- | --- |
| Fe–I | 24 | 2.818 | 0.0001 | 0.0032 | 0.0111 | 2.799 to 2.838 | 0.0099 to 0.0128 |
| Ni–I | 24 | 2.757 | 0.0001 | 0.0031 | 0.0111 | 2.742 to 2.773 | 0.0099 to 0.0124 |
| Zn–I | 16 | 2.607 | 0.0000 | 0.0022 | 0.0058 | 2.595 to 2.615 | 0.0055 to 0.0060 |

The atoms' vibrations in F2, where β is the reduced partition function ratio for a nominal isotope one unit heavier than the element's mean mass
| Element | Kinetic energy at 300 K (meV) | Mean force constant (N/m) | 1000 ln β per mass unit at 300 K | At 600 K |
| --- | --- | --- | --- | --- |
| Fe | 40.24 | 65 | 0.99 | 0.25 |
| Ni | 40.30 | 71 | 0.99 | 0.25 |
| Zn | 40.60 | 96 | 1.06 | 0.27 |
| I | 39.46 | 69 | 0.21 | 0.05 |

Limits and warnings
The motion is harmonic, so the peaks are symmetric. These values have no error bar of their own.
The potential has no spins, so magnetic order, its heat capacity and its coupling to the lattice are left out.
In F2 43% of the rms force at 600 K isn't harmonic, so its values at that temperature and above are rough.
No separate long-range electric term is added to the phonons, so the splitting of longitudinal from transverse optical modes is missing at Γ and rough near it.

Wall time and hardware
The phonons, the pair distributions and the neutron spectra together, in the learned potential, for F2 (36 atoms in the cell): 14 s on one H100 and 20 CPU cores, both shared with up to five other calculations.
